# A search for the first reaction for S1: Rb3Sb5Br28

Its self-consistent runs, the preliminary ones and those for corrections included. Energies and band edges depend on the cutoff and k-points, and different programs and functionals share no zero
| Program | Functional | Cutoff (eV) | Cell | Å³/atom | k-points | Energy (eV) | Pressure (GPa) | Largest force (eV/Å) |
| --- | --- | --- | --- | --- | --- | --- | --- | --- |
| VASP | r2scan+rvv10 (spin) | 500 | Sb4Br12 | 37.104 | 6 | −268.57984 |  | 0.0570 |
| VASP | r2scan+rvv10 | 600 | Sb4Br12 | 33.514 | 5 | −268.77924 | −0.033 | 0.0078 |
| VASP | r2scan+rvv10 | 600 | Sb4Br12 | 33.514 | 16 | −268.77984 | −0.038 | 0.0071 |
| VASP | r2scan+rvv10 (spin) | 500 | Rb2Sb2Br12 | 34.210 | 6 | −253.59374 |  | 0.0715 |
| VASP | r2scan+rvv10 | 600 | Rb2Sb2Br12 | 32.307 | 4 | −253.67379 | 0.034 | 0.0053 |
| VASP | r2scan+rvv10 | 600 | Rb2Sb2Br12 | 32.307 | 18 | −253.68259 | 0.050 | 0.0086 |
| VASP | r2scan+rvv10 (spin) | 500 | Cu1Br2 | 26.132 | 21 | −37.89992 |  | 0.0207 |
| VASP | r2scan+rvv10 (spin) | 600 | Cu1Br2 | 25.217 | 21 | −37.93072 | −0.018 | 0.0063 |
| VASP | r2scan+rvv10 (spin) | 600 | Cu1Br2 | 25.121 | 21 | −37.93105 | 0.013 | 0.0013 |
| VASP | r2scan+rvv10 (spin) | 600 | Cu1Br2 | 25.121 | 117 | −37.93080 | 0.044 | 0.0018 |
| VASP | r2scan+rvv10 | 500 | Cu1Br2 | 25.121 | 36 | −37.80993 |  | 0.0084 |
| VASP | r2scan+rvv10 (spin) | 500 | Cu1Br2 | 25.121 | 36 | −37.93491 |  | 0.0014 |
| VASP | r2scan+rvv10 (spin) | 500 | Cu2Br4 | 25.121 | 34 | −75.84621 |  | 0.0132 |
| VASP | r2scan+rvv10 (spin) | 500 | Cu1Br2 | 25.121 | 41 | −37.93497 |  | 0.0012 |
| VASP | r2scan+rvv10 (spin) | 500 | Cu2Br4 | 25.121 | 21 | −75.87162 |  | 0.0100 |
| VASP | r2scan+rvv10 (spin) | 500 | Cu2Br4 | 25.121 | 28 | −75.88803 |  | 0.0115 |
| VASP | r2scan+rvv10 (spin) | 500 | Cu1Br2 | 25.121 | 50 | −37.93508 |  | 0.0010 |
| VASP | r2scan+rvv10 (spin) | 500 | Cu2Br4 | 25.121 | 37 | −75.85666 |  | 0.0205 |
| VASP | r2scan+rvv10 (spin) | 500 | Cu1Br2 | 25.121 | 46 | −37.93511 |  | 0.0007 |
| VASP | r2scan+rvv10 (spin) | 600 | Cu2Br4 | 25.121 | 50 | −75.88122 | −0.039 | 0.0109 |
| VASP | r2scan+rvv10 (spin) | 500 | Cu1Br2 | 26.132 | 57 | −37.90015 |  | 0.0210 |
| VASP | r2scan+rvv10 (spin) | 500 | Cu2Br4 | 26.132 | 34 | −75.85753 |  | 0.0291 |
| VASP | r2scan+rvv10 (spin) | 500 | Cu1Br2 | 26.132 | 60 | −37.90014 |  | 0.0207 |
| VASP | r2scan+rvv10 (spin) | 600 | Cu2Br4 | 24.938 | 13 | −75.88659 | −0.019 | 0.0042 |
| VASP | r2scan+rvv10 (spin) | 600 | Cu2Br4 | 24.889 | 17 | −75.88864 | 0.011 | 0.0015 |
| VASP | r2scan+rvv10 (spin) | 600 | Cu2Br4 | 24.889 | 43 | −75.88855 | 0.021 | 0.0007 |
